# Searches of neighbouring compositions: AlAg10B5Se6S8

DFT here is VASP in r²SCAN+rVV10. “The potential” is a learned interatomic potential.

AlAg5B2Se3S4, as DFT relaxed it:
P1; a 6.351, b 6.777, c 7.298, α 79.2, β 84.6, γ 70.6
Al 0.015 0.626 0.793
Ag 0.904 0.254 0.322
Ag 0.145 0.170 0.659
Ag 0.546 0.671 0.426
Ag 0.598 0.237 0.643
Ag 0.915 0.868 0.174
B 0.498 0.690 0.910
B 0.422 0.369 0.112
Se 0.160 0.305 0.020
Se 0.551 0.129 0.334
Se 0.971 0.552 0.497
S 0.286 0.789 0.713
S 0.696 0.856 0.886
S 0.639 0.389 0.915
S 0.343 0.664 0.151
Al has 4 Se/S at 2.24–2.43 Å; Ag has 3 or 4 Se/S at 2.40–3.06 Å; B has 4 Se/S at 1.91–2.08 Å.

The relaxation of AlAg5B2Se3S4 on the coarser k-mesh, printed by the script:
step   energy/eV  volume/Å³  force/(eV/Å)  pressure/GPa  cycles
   1  -194.53543    288.099         0.157         0.858       8
   2  -194.53339    293.892        0.1623        -0.225      14
   3  -194.55294    290.603        0.0242         0.056      11
   4  -194.55283    290.827        0.0199         0.013      13

VASP's OSZICAR for AlAg5B2Se3S4, on the final 4×4×3 k-mesh:
       N       E                     dE             d eps       ncg     rms          rms(c)
DAV:   1    -0.194660450825E+03   -0.19466E+03   -0.42391E+00  7056   0.144E+01    0.293E+00
DAV:   2    -0.194550582782E+03    0.10987E+00   -0.45985E-01  7648   0.934E+00    0.192E+00
DAV:   3    -0.194555010877E+03   -0.44281E-02   -0.10819E-01  7328   0.162E+00    0.109E+00
DAV:   4    -0.194555560231E+03   -0.54935E-03   -0.25377E-02  7480   0.223E+00    0.425E-01
DAV:   5    -0.194554689865E+03    0.87037E-03   -0.72878E-03  7592   0.119E+00    0.651E-02
DAV:   6    -0.194554696293E+03   -0.64280E-05   -0.65064E-04  7944   0.213E-01    0.546E-02
DAV:   7    -0.194554704111E+03   -0.78177E-05   -0.62231E-05  7072   0.505E-02    0.285E-02
DAV:   8    -0.194554707750E+03   -0.36395E-05   -0.41054E-06  3608   0.267E-02
   1 F= -.19455471E+03 E0= -.19455471E+03  d E =-.625382E-15

AlAg7B4Se5S6, as DFT relaxed it:
P1; a 6.232, b 8.940, c 9.339, α 111.3, β 107.1, γ 95.6
Al 0.500 0.348 0.090
Ag 0.720 0.787 0.465
Ag 0.895 0.117 0.108
Ag 0.711 0.626 0.846
Ag 0.933 0.284 0.837
Ag 0.691 0.069 0.348
Ag 0.275 0.236 0.454
Ag 0.100 0.689 0.351
B 0.800 0.414 0.468
B 0.406 0.055 0.729
B 0.366 0.672 0.047
B 0.281 0.930 0.912
Se 0.565 0.526 0.527
Se 0.389 0.968 0.489
Se 0.329 0.121 0.135
Se 0.070 0.993 0.734
Se 0.701 0.769 0.148
S 0.243 0.511 0.096
S 0.859 0.415 0.283
S 0.156 0.727 0.909
S 0.533 0.288 0.841
S 0.977 0.318 0.580
S 0.548 0.935 0.852
Al has 4 Se/S at 2.26–2.43 Å; Ag has 3 or 4 Se/S at 2.50–2.97 Å; B has 3 or 4 Se/S at 1.79–2.13 Å.

The relaxation of AlAg7B4Se5S6 on the coarser k-mesh, printed by the script:
step   energy/eV  volume/Å³  force/(eV/Å)  pressure/GPa  cycles
   1  -292.42348    448.662        0.1333         0.677      10
   2  -292.41072    457.691        0.1337        -0.207      12
   3   -292.4525    449.616        0.0399         0.279      14
   4  -292.45747    450.984        0.0328        -0.029      12

VASP's OSZICAR for AlAg7B4Se5S6, on the final 4×3×3 k-mesh:
       N       E                     dE             d eps       ncg     rms          rms(c)
DAV:   1    -0.292700920993E+03   -0.29270E+03   -0.67101E+00  7592   0.163E+01    0.359E+00
DAV:   2    -0.292476679728E+03    0.22424E+00   -0.86224E-01  7848   0.107E+01    0.223E+00
DAV:   3    -0.292491482299E+03   -0.14803E-01   -0.24490E-01  8256   0.208E+00    0.130E+00
DAV:   4    -0.292492120606E+03   -0.63831E-03   -0.54191E-02  7904   0.263E+00    0.613E-01
DAV:   5    -0.292490385788E+03    0.17348E-02   -0.13980E-02  7848   0.132E+00    0.721E-02
DAV:   6    -0.292490446122E+03   -0.60335E-04   -0.13530E-03  8256   0.246E-01    0.651E-02
DAV:   7    -0.292490461222E+03   -0.15100E-04   -0.12304E-04  7416   0.479E-02    0.323E-02
DAV:   8    -0.292490463534E+03   -0.23121E-05   -0.10264E-05  4128   0.427E-02
   1 F= -.29249046E+03 E0= -.29249046E+03  d E =-.401509E-12

AlAg6B3Se4S5, as DFT relaxed it:
P1; a 7.417, b 8.706, c 12.147, α 76.8, β 85.0, γ 87.3
Al 0.431 0.049 0.777
Al 0.927 0.055 0.277
Ag 0.444 0.625 0.943
Ag 0.413 0.781 0.552
Ag 0.037 0.913 0.546
Ag 0.890 0.340 0.968
Ag 0.047 0.278 0.509
Ag 0.722 0.114 0.564
Ag 0.942 0.633 0.444
Ag 0.907 0.778 0.060
Ag 0.519 0.920 0.056
Ag 0.433 0.306 0.454
Ag 0.521 0.267 0.017
Ag 0.188 0.120 0.049
B 0.767 0.754 0.758
B 0.036 0.526 0.697
B 0.666 0.419 0.714
B 0.281 0.748 0.258
B 0.547 0.526 0.188
B 0.168 0.422 0.211
Se 0.253 0.899 0.934
Se 0.217 0.530 0.572
Se 0.690 0.423 0.543
Se 0.309 0.057 0.601
Se 0.751 0.905 0.434
Se 0.240 0.962 0.284
Se 0.182 0.429 0.039
Se 0.805 0.058 0.100
S 0.008 0.706 0.753
S 0.588 0.632 0.738
S 0.477 0.294 0.803
S 0.725 0.953 0.781
S 0.906 0.350 0.762
S 0.521 0.697 0.255
S 0.098 0.633 0.237
S 0.978 0.301 0.301
S 0.709 0.544 0.069
S 0.415 0.349 0.249
Al has 4 Se/S at 2.27–2.43 Å; Ag has 3 to 5 Se/S at 2.44–3.10 Å; B has 3 or 4 Se/S at 1.78–2.07 Å.

The relaxation of AlAg6B3Se4S5 on the coarser k-mesh, printed by the script:
step   energy/eV  volume/Å³  force/(eV/Å)  pressure/GPa  cycles
   1   -486.8568    751.046        0.1804         0.784      11
   2  -486.86157    766.152        0.1735         -0.03      13
   3  -486.91169    762.269         0.059         0.006      11
   4  -486.91423    760.484        0.0536        -0.002      12
   5  -486.91801    760.473        0.0274         0.057      12

VASP's OSZICAR for AlAg6B3Se4S5, on the final 3×3×2 k-mesh:
       N       E                     dE             d eps       ncg     rms          rms(c)
DAV:   1    -0.487300888989E+03   -0.48730E+03   -0.10849E+01  6776   0.166E+01    0.467E+00
DAV:   2    -0.486971595052E+03    0.32929E+00   -0.13187E+00  6728   0.101E+01    0.298E+00
DAV:   3    -0.486989871237E+03   -0.18276E-01   -0.41268E-01  7376   0.230E+00    0.166E+00
DAV:   4    -0.486991136295E+03   -0.12651E-02   -0.97272E-02  6720   0.266E+00    0.781E-01
DAV:   5    -0.486988887818E+03    0.22485E-02   -0.23028E-02  6648   0.142E+00    0.126E-01
DAV:   6    -0.486988849982E+03    0.37836E-04   -0.24740E-03  7376   0.316E-01    0.102E-01
DAV:   7    -0.486988872242E+03   -0.22260E-04   -0.27551E-04  6240   0.599E-02    0.570E-02
DAV:   8    -0.486988866931E+03    0.53103E-05   -0.19656E-05  3528   0.456E-02
   1 F= -.48698887E+03 E0= -.48698887E+03  d E =-.181775E-11

B2S3, as DFT relaxed it:
P21/c; a 3.998, b 10.715, c 18.662, α 90.0, β 98.2, γ 90.0
B 4e 0.749 0.684 0.902
B 4e 0.935 0.037 0.321
B 4e 0.053 0.216 0.743
B 4e 0.451 0.100 0.010
S 4e 0.198 0.295 0.668
S 4e 0.035 0.794 0.675
S 4e 0.394 0.234 0.514
S 4e 0.193 0.483 0.095
S 4e 0.021 0.949 0.244
S 4e 0.401 0.969 0.070
B has 3 S at 1.79–1.83 Å.

The relaxation of B2S3 on the coarser k-mesh, printed by the script:
step   energy/eV  volume/Å³  force/(eV/Å)  pressure/GPa  cycles
   1  -323.51955    940.243        0.0992        -0.613       9
   2  -323.62389    925.004        0.0981        -0.569       9
   3  -323.72223    911.343        0.0979        -0.555       9
   4  -323.81653      898.4         0.097         -0.54       9
   5  -323.90777    885.723        0.0947        -0.522       9
   6  -323.99485    873.083        0.0908        -0.497       9
   7    -324.077    860.215         0.085        -0.459       9
   8  -324.15193    847.145        0.0771        -0.407       9
   9  -324.21784    833.719        0.0665        -0.338       9
  10  -324.27134     819.93        0.0523        -0.248       9
  11  -324.30781     805.86        0.0334        -0.125       9
  12  -324.32235    791.238         0.006         0.033       9

VASP's OSZICAR for B2S3, on the final 6×2×2 k-mesh:
       N       E                     dE             d eps       ncg     rms          rms(c)
DAV:   1    -0.324431218455E+03   -0.32443E+03   -0.67498E+00  5288   0.974E+00    0.422E+00
DAV:   2    -0.324347921414E+03    0.83297E-01   -0.28528E-01  5408   0.174E+00    0.299E+00
DAV:   3    -0.324361760542E+03   -0.13839E-01   -0.22853E-01  5504   0.118E+00    0.493E-01
DAV:   4    -0.324351124165E+03    0.10636E-01   -0.60544E-02  5504   0.730E-01    0.421E-01
DAV:   5    -0.324351398164E+03   -0.27400E-03   -0.60717E-03  5520   0.237E-01    0.986E-02
DAV:   6    -0.324351431123E+03   -0.32959E-04   -0.40161E-04  6024   0.651E-02    0.753E-02
DAV:   7    -0.324351462036E+03   -0.30913E-04   -0.12442E-04  5560   0.314E-02    0.158E-02
DAV:   8    -0.324351464028E+03   -0.19923E-05   -0.73673E-06  3432   0.113E-02
   1 F= -.32435146E+03 E0= -.32435146E+03  d E =-.190179E-11

The lowest states of the two searches for AlAg9B4Se5S7, in the potential:
group  atoms  Å³/atom  meV/atom
P1        52    19.24       0.0
P1        52    19.21       0.1
P1        52    19.16       1.3
P1        52    19.17       5.4
P1        52    19.23       5.5
P1        52    19.33       5.9
P1        52    19.23       7.2
P1        52    18.95      14.4
P1        52    18.93      15.0
P1        52    18.85      15.1
P1        52    18.78      15.4
P1        52    19.00      15.5

The lowest of them:
P1; a 8.657, b 9.219, c 12.651, α 88.5, β 88.5, γ 82.5
Al 0.864 0.422 0.050
Al 0.370 0.922 0.546
Ag 0.026 0.796 0.833
Ag 0.073 0.346 0.641
Ag 0.031 0.493 0.400
Ag 0.259 0.468 0.922
Ag 0.522 0.212 0.047
Ag 0.867 0.703 0.194
Ag 0.597 0.635 0.338
Ag 0.480 0.689 0.970
Ag 0.223 0.576 0.149
Ag 0.528 0.319 0.318
Ag 0.568 0.860 0.162
Ag 0.494 0.018 0.873
Ag 0.756 0.940 0.413
Ag 0.983 0.828 0.575
Ag 0.390 0.212 0.674
Ag 0.076 0.120 0.835
Ag 0.962 0.169 0.468
Ag 0.728 0.080 0.631
B 0.657 0.715 0.721
B 0.704 0.381 0.818
B 0.356 0.610 0.655
B 0.682 0.470 0.580
B 0.162 0.217 0.225
B 0.204 0.876 0.319
B 0.857 0.109 0.164
B 0.179 0.970 0.083
Se 0.629 0.556 0.132
Se 0.137 0.598 0.684
Se 0.486 0.304 0.852
Se 0.020 0.602 0.005
Se 0.254 0.896 0.935
Se 0.137 0.057 0.630
Se 0.744 0.893 0.779
Se 0.999 0.780 0.361
Se 0.523 0.099 0.488
Se 0.761 0.398 0.433
S 0.246 0.380 0.281
S 0.840 0.269 0.917
S 0.461 0.464 0.583
S 0.690 0.584 0.839
S 0.240 0.158 0.092
S 0.933 0.279 0.204
S 0.282 0.829 0.181
S 0.346 0.765 0.416
S 0.958 0.962 0.093
S 0.657 0.096 0.204
S 0.182 0.079 0.342
S 0.743 0.658 0.590
S 0.431 0.776 0.701
S 0.781 0.331 0.680
Al has 4 Se/S at 2.25–2.46 Å; Ag has 2 to 4 Se/S at 2.42–2.92 Å; B has 3 or 4 Se/S at 1.78–2.14 Å.

The lowest states of the two searches for AlAg6B3Se4S5, in the potential:
group  atoms  Å³/atom  meV/atom
P1        38    19.76       0.0
P1        38    19.80       1.8
P1        38    19.05       2.0
P1        38    19.07       2.3
P1        38    19.71       2.8
P1        38    19.73       2.9
P1        19    18.69      10.1
P1        38    18.73      10.2
P1        19    18.78      11.4
P1        38    18.64      11.8
P1        38    18.60      13.0
P1        19    18.69      16.5

The lowest of them:
P1; a 7.353, b 8.683, c 12.141, α 76.6, β 85.0, γ 87.4
Al 0.430 0.050 0.777
Al 0.925 0.057 0.275
Ag 0.437 0.625 0.938
Ag 0.418 0.789 0.548
Ag 0.035 0.910 0.547
Ag 0.893 0.345 0.969
Ag 0.039 0.274 0.514
Ag 0.709 0.108 0.562
Ag 0.936 0.631 0.438
Ag 0.911 0.785 0.055
Ag 0.519 0.915 0.059
Ag 0.422 0.322 0.460
Ag 0.522 0.266 0.017
Ag 0.186 0.113 0.053
B 0.769 0.753 0.757
B 0.040 0.527 0.697
B 0.669 0.417 0.714
B 0.282 0.748 0.258
B 0.549 0.526 0.190
B 0.172 0.419 0.212
Se 0.255 0.899 0.934
Se 0.217 0.539 0.569
Se 0.697 0.416 0.544
Se 0.304 0.060 0.600
Se 0.753 0.903 0.433
Se 0.240 0.963 0.283
Se 0.190 0.420 0.041
Se 0.801 0.062 0.099
S 0.013 0.705 0.756
S 0.590 0.631 0.735
S 0.476 0.294 0.802
S 0.726 0.953 0.779
S 0.909 0.349 0.764
S 0.524 0.696 0.259
S 0.098 0.632 0.234
S 0.977 0.300 0.302
S 0.708 0.549 0.069
S 0.416 0.347 0.254
Al has 4 Se/S at 2.26–2.43 Å; Ag has 3 or 4 Se/S at 2.45–3.08 Å; B has 3 or 4 Se/S at 1.78–2.06 Å.

The lowest states of the two searches for AlAg5B2Se3S4, in the potential:
group  atoms  Å³/atom  meV/atom
P1        15    19.21       0.0
P1        15    19.21       0.0
P1        30    19.25       0.6
P1        30    19.25       0.8
P1        30    19.29       1.4
P1        30    19.28       1.9
P1        30    19.28       2.1
P1        30    19.29       2.6
P1        30    19.33       3.2
P1        15    19.37       3.5
P1        30    19.32       3.6
P1        30    19.33       4.1

The lowest of them:
P1; a 6.319, b 6.787, c 7.267, α 79.2, β 84.8, γ 70.3
Al 0.013 0.624 0.793
Ag 0.909 0.254 0.318
Ag 0.140 0.169 0.670
Ag 0.543 0.687 0.423
Ag 0.597 0.241 0.641
Ag 0.911 0.861 0.174
B 0.497 0.689 0.909
B 0.426 0.367 0.113
Se 0.163 0.305 0.019
Se 0.558 0.130 0.335
Se 0.972 0.546 0.497
S 0.283 0.788 0.712
S 0.694 0.856 0.885
S 0.641 0.389 0.914
S 0.343 0.662 0.151
Al has 4 Se/S at 2.24–2.42 Å; Ag has 3 or 4 Se/S at 2.40–2.98 Å; B has 4 Se/S at 1.91–2.07 Å.

The lowest states of the two searches for AlAg7B4Se5S6, in the potential:
group  atoms  Å³/atom  meV/atom
P1        23    19.51       0.0
P1        46    19.49       0.8
P1        23    19.52       0.9
P1        23    19.56       3.0
P1        46    19.54       3.5
P1        23    19.37       3.7
P1        23    19.90      13.9
P1        23    20.29      14.1
P1        46    19.47      14.1
P1        23    20.11      16.2
P1        46    20.23      18.4
P1        46    20.50      19.2

The lowest of them:
P1; a 6.279, b 8.904, c 9.328, α 111.8, β 107.6, γ 95.4
Al 0.502 0.347 0.092
Ag 0.706 0.791 0.473
Ag 0.900 0.116 0.101
Ag 0.718 0.638 0.845
Ag 0.934 0.281 0.837
Ag 0.673 0.065 0.350
Ag 0.295 0.249 0.474
Ag 0.076 0.692 0.341
B 0.806 0.411 0.468
B 0.404 0.054 0.727
B 0.369 0.672 0.047
B 0.283 0.929 0.912
Se 0.572 0.524 0.525
Se 0.380 0.965 0.486
Se 0.329 0.121 0.135
Se 0.073 0.992 0.733
Se 0.701 0.772 0.146
S 0.249 0.512 0.098
S 0.863 0.411 0.281
S 0.159 0.724 0.905
S 0.536 0.288 0.843
S 0.976 0.312 0.579
S 0.546 0.934 0.850
Al has 4 Se/S at 2.26–2.42 Å; Ag has 3 or 4 Se/S at 2.50–3.02 Å; B has 3 or 4 Se/S at 1.78–2.12 Å.

The lowest of them:
P1; a 6.231, b 6.429, c 11.698, α 100.2, β 101.9, γ 105.4
Al 0.664 0.602 0.693
Ag 0.378 0.960 0.572
Ag 0.223 0.757 0.920
Ag 0.022 0.506 0.439
Ag 0.945 0.003 0.407
Ag 0.788 0.735 0.017
Ag 0.525 0.462 0.424
Ag 0.191 0.149 0.777
B 0.754 0.201 0.895
B 0.104 0.250 0.156
B 0.376 0.978 0.252
B 0.599 0.283 0.130
Se 0.525 0.895 0.786
Se 0.292 0.359 0.590
Se 0.907 0.786 0.589
Se 0.898 0.405 0.792
S 0.080 0.990 0.226
S 0.501 0.969 0.121
S 0.541 0.991 0.396
S 0.989 0.113 0.985
S 0.925 0.423 0.216
S 0.569 0.340 0.971
S 0.421 0.444 0.203
Al has 4 Se at 2.35–2.45 Å; Ag has 3 to 6 Se/S at 2.43–2.98 Å; B has 3 or 4 Se/S at 1.76–2.10 Å.

The lowest states of the two searches for AlAg9B4Se6S6, in the potential:
group  atoms  Å³/atom  meV/atom
P1        52    19.92       0.0
P1        52    19.82       1.2
P1        52    19.78       2.4
P1        52    19.90       2.5
P1        52    19.92       2.7
P1        52    19.82       2.7
P1        26    19.21      13.0
P1        26    19.21      13.2
P1        26    19.19      13.5
P1        26    19.16      14.9
P1        52    19.20      15.4
P1        52    19.27      15.7

The lowest of them:
P1; a 6.628, b 10.932, c 14.626, α 98.2, β 98.3, γ 92.5
Al 0.022 0.649 0.744
Al 0.520 0.149 0.741
Ag 0.947 0.192 0.230
Ag 0.078 0.137 0.634
Ag 0.014 0.298 0.813
Ag 0.981 0.659 0.453
Ag 0.610 0.565 0.891
Ag 0.210 0.365 0.567
Ag 0.696 0.348 0.590
Ag 0.148 0.394 0.017
Ag 0.831 0.305 0.408
Ag 0.441 0.698 0.231
Ag 0.582 0.627 0.640
Ag 0.508 0.799 0.812
Ag 0.478 0.154 0.452
Ag 0.099 0.060 0.885
Ag 0.712 0.851 0.570
Ag 0.179 0.859 0.585
Ag 0.652 0.894 0.016
Ag 0.324 0.815 0.406
B 0.645 0.399 0.110
B 0.372 0.469 0.395
B 0.906 0.672 0.124
B 0.154 0.736 0.982
B 0.152 0.907 0.110
B 0.876 0.971 0.395
B 0.397 0.164 0.120
B 0.649 0.233 0.980
Se 0.215 0.581 0.326
Se 0.802 0.482 0.756
Se 0.226 0.307 0.391
Se 0.328 0.327 0.735
Se 0.744 0.566 0.189
Se 0.188 0.618 0.611
Se 0.651 0.501 0.463
Se 0.713 0.078 0.322
Se 0.297 0.982 0.751
Se 0.722 0.812 0.394
Se 0.829 0.826 0.740
Se 0.685 0.108 0.608
S 0.863 0.294 0.084
S 0.978 0.608 0.013
S 0.012 0.890 0.984
S 0.266 0.670 0.875
S 0.976 0.828 0.185
S 0.368 0.799 0.086
S 0.472 0.104 0.008
S 0.508 0.388 0.983
S 0.240 0.067 0.179
S 0.761 0.170 0.872
S 0.468 0.319 0.182
S 0.135 0.001 0.457
Al has 4 Se/S at 2.30–2.37 Å; Ag has 3 or 4 Se/S at 2.46–2.89 Å; B has 3 or 4 Se/S at 1.81–2.05 Å.
